# A search for the easiest sulfiding for S134: LiPa2Cr6CuO24

Its self-consistent runs, the preliminary ones and those for corrections included. Energies and band edges depend on the cutoff and k-points, and different programs and functionals share no zero
| Program | Functional | Cutoff (eV) | Cell | Å³/atom | k-points | Energy (eV) | Pressure (GPa) | Largest force (eV/Å) |
| --- | --- | --- | --- | --- | --- | --- | --- | --- |
| VASP | r2scan+rvv10 (spin) | 500 | O8 | 12.975 | 12 | −45.84282 |  | 0.6843 |
| VASP | r2scan+rvv10 (spin) | 600 | O8 | 16.454 | 12 | −46.56325 | 0.070 | 0.0352 |
| VASP | r2scan+rvv10 (spin) | 600 | O8 | 16.393 | 9 | −46.56359 | 0.007 | 0.0042 |
| VASP | r2scan+rvv10 | 500 | O8 | 16.393 | 9 | −40.87265 |  | 0.2181 |
| VASP | r2scan+rvv10 (spin) | 500 | O8 | 16.393 | 9 | −46.54343 |  | 0.1065 |
| VASP | r2scan+rvv10 (spin) | 500 | O8 | 16.393 | 9 | −46.54144 |  | 0.0978 |
| VASP | r2scan+rvv10 (spin) | 500 | O16 | 16.393 | 9 | −93.06972 |  | 0.0945 |
| VASP | r2scan+rvv10 (spin) | 500 | O16 | 16.393 | 10 | −93.08538 |  | 0.0902 |
| VASP | r2scan+rvv10 (spin) | 600 | O8 | 16.393 | 26 | −46.56325 | −0.108 | 0.0045 |
| VASP | r2scan+rvv10 (spin) | 500 | O8 | 12.975 | 24 | −45.84319 |  | 0.6848 |
| VASP | r2scan+rvv10 (spin) | 500 | O8 | 12.975 | 24 | −46.15198 |  | 0.6853 |
| VASP | r2scan+rvv10 (spin) | 500 | O16 | 12.975 | 22 | −92.15458 |  | 0.7489 |
| VASP | r2scan+rvv10 (spin) | 500 | Cr2O4 | 9.446 | 15 | −69.44684 |  | 0.5802 |
| VASP | r2scan+rvv10 (spin) | 600 | Cr2O4 | 9.347 | 24 | −69.55404 | 0.159 | 0.0104 |
| VASP | r2scan+rvv10 | 500 | Cr2O4 | 9.347 | 36 | −67.06453 |  | 0.4733 |
| VASP | r2scan+rvv10 (spin) | 500 | Cr2O4 | 9.347 | 36 | −69.50842 |  | 0.0402 |
| VASP | r2scan+rvv10 (spin) | 500 | Cr2O4 | 9.347 | 36 | −69.07031 |  | 0.0189 |
| VASP | r2scan+rvv10 (spin) | 500 | Cr4O8 | 9.347 | 27 | −138.33828 |  | 0.5509 |
| VASP | r2scan+rvv10 (spin) | 500 | Cr2O4 | 9.347 | 36 | −69.50250 |  | 0.0164 |
| VASP | r2scan+rvv10 (spin) | 500 | Cr4O8 | 9.347 | 28 | −138.38355 |  | 0.1858 |
| VASP | r2scan+rvv10 (spin) | 500 | Cr4O8 | 9.347 | 20 | −138.32255 |  | 0.5496 |
| VASP | r2scan+rvv10 (spin) | 500 | Cr2O4 | 10.667 | 33 | −68.79815 |  | 0.2760 |
| VASP | r2scan+rvv10 (spin) | 500 | Cr2O4 | 10.667 | 33 | −68.33418 |  | 0.6252 |
| VASP | r2scan+rvv10 (spin) | 500 | Cr4O8 | 10.667 | 18 | −136.88034 |  | 0.5672 |
| VASP | r2scan+rvv10 (spin) | 600 | Cr4O8 | 9.329 | 15 | −138.52762 | 0.014 | 0.0085 |
| VASP | r2scan+rvv10 (spin) | 600 | Cr2O4 | 9.347 | 90 | −69.55144 | 0.165 | 0.0389 |
| VASP | r2scan+rvv10 (spin) | 600 | Cr4O8 | 9.329 | 50 | −138.52613 | 0.019 | 0.0126 |
| VASP | r2scan+rvv10 (spin) | 500 | Pa2O5 | 13.580 | 10 | −209.53749 |  | 0.0322 |
| VASP | r2scan+rvv10 | 600 | Pa2O5 | 13.516 | 8 | −209.53889 | 0.076 | 0.0011 |
| VASP | r2scan+rvv10 | 600 | Pa2O5 | 13.516 | 35 | −209.53858 | 0.054 | 0.0018 |
| VASP | r2scan+rvv10 (spin) | 500 | Cr2Cu2O8 | 11.784 | 12 | −117.66604 |  | 0.3391 |
| VASP | r2scan+rvv10 (spin) | 600 | Cr2Cu2O8 | 11.363 | 18 | −117.73341 | −0.038 | 0.0253 |
| VASP | r2scan+rvv10 | 500 | Cr2Cu2O8 | 11.363 | 32 | −117.34736 |  | 0.2234 |
| VASP | r2scan+rvv10 (spin) | 500 | Cr2Cu2O8 | 11.363 | 32 | −117.71003 |  | 0.0407 |
| VASP | r2scan+rvv10 (spin) | 500 | Cr2Cu2O8 | 11.363 | 32 | −117.71237 |  | 0.3214 |
| VASP | r2scan+rvv10 (spin) | 500 | Cr2Cu2O8 | 11.363 | 32 | −117.71004 |  | 0.0414 |
| VASP | r2scan+rvv10 (spin) | 500 | Cr4Cu4O16 | 11.363 | 22 | −235.30460 |  | 0.0439 |
| VASP | r2scan+rvv10 (spin) | 500 | Cr2Cu2O8 | 12.967 | 24 | −116.40313 |  | 2.3623 |
| VASP | r2scan+rvv10 (spin) | 500 | Cr2Cu2O8 | 12.967 | 24 | −116.38294 |  | 2.1807 |
| VASP | r2scan+rvv10 (spin) | 500 | Cr2Cu2O8 | 12.967 | 24 | −116.40314 |  | 2.3635 |
| VASP | r2scan+rvv10 (spin) | 600 | Cr2Cu2O8 | 11.456 | 12 | −117.76574 | −0.054 | 0.0134 |
| VASP | r2scan+rvv10 (spin) | 600 | Cr2Cu2O8 | 11.456 | 32 | −117.76653 | −0.036 | 0.0131 |
| VASP | r2scan+rvv10 (spin) | 500 | Li4Cr4O14 | 13.058 | 9 | −206.85701 |  | 0.4272 |
| VASP | r2scan+rvv10 | 600 | Li4Cr4O14 | 12.621 | 6 | −207.03394 | −0.110 | 0.0251 |
| VASP | r2scan+rvv10 | 600 | Li4Cr4O14 | 12.621 | 24 | −207.03532 | −0.237 | 0.0273 |
| VASP | r2scan+rvv10 | 600 | S1H2 | 650.000 | 1 | −14.82476 | −0.001 | 0.0001 |
| VASP | r2scan+rvv10 | 600 | O1H2 | 650.000 | 1 | −15.06425 | −0.002 | 0.0013 |
| VASP | r2scan+rvv10 | 600 | O1H2 | 650.000 | 1 | −15.06426 | −0.002 | 0.0012 |
| VASP | r2scan+rvv10 (spin) | 500 | Cr4O6 | 9.773 | 13 | −125.14555 |  | 0.0436 |
| VASP | r2scan+rvv10 (spin) | 600 | Cr4O6 | 9.686 | 10 | −125.20748 | 0.102 | 0.0005 |
| VASP | r2scan+rvv10 | 500 | Cr4O6 | 9.686 | 13 | −117.00098 |  | 1.2994 |
| VASP | r2scan+rvv10 (spin) | 500 | Cr4O6 | 9.686 | 13 | −125.14691 |  | 0.0029 |
| VASP | r2scan+rvv10 (spin) | 500 | Cr4O6 | 9.686 | 13 | −125.13954 |  | 0.4577 |
| VASP | r2scan+rvv10 (spin) | 500 | Cr4O6 | 9.686 | 13 | −125.25606 |  | 0.2017 |
| VASP | r2scan+rvv10 (spin) | 500 | Cr4O6 | 9.686 | 13 | −125.39213 |  | 0.3998 |
| VASP | r2scan+rvv10 (spin) | 500 | Cr8O12 | 9.686 | 16 | −250.62409 |  | 0.5019 |
| VASP | r2scan+rvv10 (spin) | 600 | Cr4O6 | 9.569 | 10 | −125.51719 | 0.011 | 0.0075 |
| VASP | r2scan+rvv10 (spin) | 600 | Cr8O12 | 9.587 | 8 | −250.88161 | 0.011 | 0.0080 |
| VASP | r2scan+rvv10 (spin) | 500 | Cu4S4O16 | 11.483 | 10 | −195.66696 |  | 0.4067 |
| VASP | r2scan+rvv10 (spin) | 600 | Cu4S4O16 | 11.082 | 10 | −195.90120 | −0.099 | 0.0131 |
| VASP | r2scan+rvv10 (spin) | 600 | Cu4S4O16 | 11.082 | 30 | −195.90114 | −0.135 | 0.0135 |
| VASP | r2scan+rvv10 | 500 | Cu4S4O16 | 11.082 | 12 | −194.38355 |  | 0.2176 |
| VASP | r2scan+rvv10 (spin) | 500 | Cu4S4O16 | 11.082 | 12 | −195.84706 |  | 0.0295 |
| VASP | r2scan+rvv10 (spin) | 500 | Cu4S4O16 | 11.082 | 12 | −195.86909 |  | 0.0489 |
| VASP | r2scan+rvv10 (spin) | 500 | Cu4S4O16 | 11.082 | 12 | −195.87756 |  | 0.0435 |
| VASP | r2scan+rvv10 (spin) | 500 | Cu4S4O16 | 11.082 | 12 | −195.89578 |  | 0.0640 |
| VASP | r2scan+rvv10 (spin) | 600 | Cu4S4O16 | 11.082 | 20 | −195.94996 | −0.132 | 0.0615 |
| VASP | r2scan+rvv10 (spin) | 500 | Li8S8O28 | 12.301 | 6 | −335.45703 |  | 0.2441 |
| VASP | r2scan+rvv10 | 600 | Li8S8O28 | 11.645 | 4 | −335.87945 | 0.023 | 0.0160 |
| VASP | r2scan+rvv10 | 600 | Li8S8O28 | 11.645 | 15 | −335.88006 | −0.101 | 0.0167 |
| VASP | r2scan+rvv10 (spin) | 500 | Li8S4O16 | 11.763 | 8 | −213.84761 |  | 0.1291 |
| VASP | r2scan+rvv10 | 600 | Li8S4O16 | 11.440 | 6 | −214.01570 | 0.088 | 0.0213 |
| VASP | r2scan+rvv10 | 600 | Li8S4O16 | 11.440 | 22 | −214.01426 | −0.037 | 0.0200 |
| VASP | r2scan+rvv10 (spin) | 500 | Cr2O4 | 9.441 | 15 | −69.49959 |  | 0.0066 |
| VASP | r2scan+rvv10 (spin) | 600 | Cr2O4 | 9.351 | 24 | −69.55397 | 0.070 | 0.0089 |
| VASP | r2scan+rvv10 | 500 | Cr2O4 | 9.351 | 36 | −67.06225 |  | 0.4787 |
| VASP | r2scan+rvv10 (spin) | 500 | Cr2O4 | 9.351 | 36 | −69.50835 |  | 0.0331 |
| VASP | r2scan+rvv10 (spin) | 500 | Cr2O4 | 9.351 | 36 | −69.07006 |  | 0.0234 |
| VASP | r2scan+rvv10 (spin) | 500 | Cr4O8 | 9.351 | 18 | −138.33702 |  | 0.5544 |
| VASP | r2scan+rvv10 (spin) | 500 | Cr2O4 | 9.351 | 36 | −69.50260 |  | 0.0087 |
| VASP | r2scan+rvv10 (spin) | 500 | Cr4O8 | 9.351 | 28 | −138.38333 |  | 0.1787 |
| VASP | r2scan+rvv10 (spin) | 500 | Cr4O8 | 9.351 | 20 | −138.32241 |  | 0.5362 |
| VASP | r2scan+rvv10 (spin) | 500 | Cr2O4 | 10.671 | 33 | −68.79477 |  | 0.2730 |
| VASP | r2scan+rvv10 (spin) | 500 | Cr2O4 | 10.671 | 33 | −68.33126 |  | 0.6326 |
| VASP | r2scan+rvv10 (spin) | 500 | Cr4O8 | 10.671 | 18 | −136.87305 |  | 0.5643 |
| VASP | r2scan+rvv10 (spin) | 600 | Cr2O4 | 9.351 | 90 | −69.55148 | 0.059 | 0.0321 |
| VASP | r2scan+rvv10 (spin) | 500 | Pa4Cr4O16 | 12.434 | 8 | −544.47656 |  | 0.0925 |
| VASP | r2scan+rvv10 (spin) | 600 | Pa4Cr4O16 | 12.355 | 6 | −544.54502 | 0.003 | 0.0142 |
| VASP | r2scan+rvv10 | 500 | Pa4Cr4O16 | 12.355 | 8 | −534.61910 |  | 0.9817 |
| VASP | r2scan+rvv10 (spin) | 500 | Pa4Cr4O16 | 12.355 | 8 | −544.48862 |  | 0.0095 |
| VASP | r2scan+rvv10 (spin) | 500 | Pa4Cr4O16 | 12.355 | 8 | −544.50901 |  | 0.1305 |
| VASP | r2scan+rvv10 (spin) | 500 | Pa4Cr4O16 | 12.355 | 8 | −544.48489 |  | 0.0107 |
| VASP | r2scan+rvv10 (spin) | 600 | Pa4Cr4O16 | 12.355 | 24 | −544.56554 | −0.121 | 0.1340 |
| VASP | r2scan+rvv10 (spin) | 500 | Cr4S4O20 | 11.253 | 8 | −260.35743 |  | 0.3457 |
| VASP | r2scan+rvv10 (spin) | 600 | Cr4S4O20 | 10.891 | 8 | −260.70034 | 0.063 | 0.0194 |
| VASP | r2scan+rvv10 (spin) | 600 | Cr4S4O20 | 10.891 | 35 | −260.57649 | 0.117 | 0.0375 |
| VASP | r2scan+rvv10 | 500 | Cr4S4O20 | 10.891 | 16 | −255.51251 |  | 0.3280 |
| VASP | r2scan+rvv10 (spin) | 500 | Cr4S4O20 | 10.891 | 16 | −260.32649 |  | 0.1122 |
| VASP | r2scan+rvv10 (spin) | 500 | Cr4S4O20 | 10.891 | 16 | −259.05679 |  | 0.3896 |
| VASP | r2scan+rvv10 (spin) | 500 | Cr4S4O20 | 10.891 | 16 | −260.33360 |  | 0.1231 |
| VASP | r2scan+rvv10 (spin) | 500 | Cr4S4O20 | 10.891 | 16 | −259.04475 |  | 0.3867 |
| VASP | r2scan+rvv10 (spin) | 500 | Cr4S4O20 | 12.428 | 12 | −257.30905 |  | 2.2166 |
| VASP | r2scan+rvv10 (spin) | 500 | Cr4S4O20 | 12.428 | 12 | −255.87550 |  | 2.1834 |
| VASP | r2scan+rvv10 (spin) | 500 | Cr4S4O20 | 12.428 | 12 | −257.30807 |  | 2.2150 |
| VASP | r2scan+rvv10 (spin) | 600 | Cr4S4O20 | 10.891 | 20 | −260.56755 | 0.114 | 0.0755 |
| VASP | r2scan+rvv10 (spin) | 500 | Li4Cu4S6O24 | 11.620 | 7 | −301.64034 |  | 0.2901 |
| VASP | r2scan+rvv10 (spin) | 600 | Li4Cu4S6O24 | 11.239 | 7 | −301.90391 | −0.039 | 0.0142 |
| VASP | r2scan+rvv10 (spin) | 600 | Li4Cu4S6O24 | 11.239 | 24 | −301.90325 | −0.117 | 0.0143 |
| VASP | r2scan+rvv10 | 500 | Li4Cu4S6O24 | 11.239 | 9 | −299.83228 |  | 0.2491 |
| VASP | r2scan+rvv10 (spin) | 500 | Li4Cu4S6O24 | 11.239 | 9 | −301.78376 |  | 0.0312 |
| VASP | r2scan+rvv10 (spin) | 500 | Li4Cu4S6O24 | 11.239 | 9 | −301.77630 |  | 0.0374 |
| VASP | r2scan+rvv10 (spin) | 500 | Li4Cu4S6O24 | 11.239 | 9 | −301.77900 |  | 0.0390 |
| VASP | r2scan+rvv10 (spin) | 600 | Li4Cu4S6O24 | 11.239 | 17 | −301.90356 | −0.148 | 0.0147 |
| VASP | r2scan+rvv10 (spin) | 500 | Cr2O4 | 9.461 | 24 | −69.47463 |  | 0.1283 |
| VASP | r2scan+rvv10 (spin) | 600 | Cr2O4 | 9.354 | 35 | −69.55399 | −0.038 | 0.0063 |
| VASP | r2scan+rvv10 | 500 | Cr2O4 | 9.354 | 54 | −67.06571 |  | 0.4992 |
| VASP | r2scan+rvv10 (spin) | 500 | Cr2O4 | 9.354 | 54 | −69.51106 |  | 0.0340 |
| VASP | r2scan+rvv10 (spin) | 500 | Cr2O4 | 9.354 | 54 | −69.06635 |  | 0.0327 |
| VASP | r2scan+rvv10 (spin) | 500 | Cr4O8 | 9.354 | 27 | −138.34040 |  | 0.5396 |
| VASP | r2scan+rvv10 (spin) | 500 | Cr2O4 | 9.354 | 54 | −69.50243 |  | 0.0241 |
| VASP | r2scan+rvv10 (spin) | 500 | Cr4O8 | 9.354 | 35 | −138.38246 |  | 0.1920 |
| VASP | r2scan+rvv10 (spin) | 500 | Cr2O4 | 9.354 | 56 | −69.50778 |  | 0.0486 |
| VASP | r2scan+rvv10 (spin) | 500 | Cr4O8 | 9.354 | 30 | −138.32632 |  | 0.5345 |
| VASP | r2scan+rvv10 (spin) | 500 | Cr2O4 | 10.674 | 48 | −68.79099 |  | 0.2786 |
| VASP | r2scan+rvv10 (spin) | 500 | Cr2O4 | 10.674 | 48 | −68.32617 |  | 0.6132 |
| VASP | r2scan+rvv10 (spin) | 500 | Cr4O8 | 10.674 | 26 | −136.86801 |  | 0.5655 |
| VASP | r2scan+rvv10 (spin) | 600 | Cr4O8 | 9.326 | 20 | −138.52358 | 0.124 | 0.0119 |
| VASP | r2scan+rvv10 (spin) | 600 | Cr2O4 | 9.354 | 144 | −69.55137 | −0.035 | 0.0465 |
| VASP | r2scan+rvv10 (spin) | 600 | Cr4O8 | 9.326 | 80 | −138.52582 | 0.091 | 0.0137 |
| VASP | r2scan+rvv10 (spin) | 500 | O6Cr2Pa1 | 11.378 | 13 | −170.63908 |  | 0.0994 |
| VASP | r2scan+rvv10 (spin) | 600 | O6Cr2Pa1 | 11.294 | 18 | −170.70177 | 0.080 | 0.0027 |
| VASP | r2scan+rvv10 | 500 | O6Cr2Pa1 | 11.294 | 24 | −167.27210 |  | 0.1971 |
| VASP | r2scan+rvv10 (spin) | 500 | O6Cr2Pa1 | 11.294 | 24 | −170.66074 |  | 0.0215 |
| VASP | r2scan+rvv10 (spin) | 500 | O6Cr2Pa1 | 11.294 | 24 | −170.47703 |  | 0.1297 |
| VASP | r2scan+rvv10 (spin) | 500 | O12Cr4Pa2 | 11.294 | 12 | −341.17946 |  | 0.0732 |
| VASP | r2scan+rvv10 (spin) | 500 | O12Cr4Pa2 | 11.294 | 40 | −341.18393 |  | 0.2499 |
| VASP | r2scan+rvv10 (spin) | 500 | O6Cr2Pa1 | 11.294 | 33 | −170.66371 |  | 0.0294 |
| VASP | r2scan+rvv10 (spin) | 500 | O12Cr4Pa2 | 11.294 | 34 | −341.09382 |  | 0.2141 |
| VASP | r2scan+rvv10 (spin) | 500 | O6Cr2Pa1 | 12.889 | 24 | −169.48882 |  | 0.4274 |
| VASP | r2scan+rvv10 (spin) | 500 | O6Cr2Pa1 | 12.889 | 24 | −169.34497 |  | 0.5154 |
| VASP | r2scan+rvv10 (spin) | 500 | O12Cr4Pa2 | 12.889 | 12 | −338.87012 |  | 0.5074 |
| VASP | r2scan+rvv10 (spin) | 500 | O6Cr2Pa1 | 11.292 | 34 | −170.64299 |  | 0.1403 |
| VASP | r2scan+rvv10 (spin) | 500 | O6Cr2Pa1 | 11.294 | 18 | −170.66237 |  | 0.0277 |
| VASP | r2scan+rvv10 (spin) | 500 | O6Cr2Pa1 | 11.292 | 34 | −170.64206 |  | 0.1088 |
| VASP | r2scan+rvv10 (spin) | 500 | O6Cr2Pa1 | 11.292 | 34 | −170.46172 |  | 0.1329 |
| VASP | r2scan+rvv10 (spin) | 500 | O6Cr2Pa1 | 11.292 | 34 | −170.46230 |  | 0.1699 |
| VASP | r2scan+rvv10 (spin) | 600 | O6Cr2Pa1 | 11.294 | 70 | −170.70420 | −0.014 | 0.0106 |
